# A swap for S326: BaEuZnBr6

Its self-consistent runs, the preliminary ones and those for corrections included. Energies and band edges depend on the cutoff and k-points, and different programs and functionals share no zero. A gap that is reported also takes in k-points off these meshes
| Program | Functional | Cutoff (eV) | Cell | Å³/atom | k-points | Energy (eV) | Band edges on its mesh (eV) | Pressure (GPa) | Largest force (eV/Å) |
| --- | --- | --- | --- | --- | --- | --- | --- | --- | --- |
| Our DFT code | r2scan+rvv10 (spin) | 500 | Ba2Eu2Zn2Br12 | 30.012 | 10 | −69661.86735 | 6.9793 7.9821 | −0.060 | 0.0190 |
| Our DFT code | r2scan+rvv10 (spin) | 500 | Ba2Eu2Zn2Br12 | 29.952 | 10 | −69661.86792 | 6.9975 8.0168 | 0.009 | 0.0066 |
| Our DFT code | r2scan+rvv10 (spin) | 500 | Ba2Eu2Zn2Br12 | 29.952 | 26 | −69661.86812 | 6.9984 8.0168 | 0.009 | 0.0066 |
| Our DFT code | r2scan+rvv10 (spin) | 500 | Eu8Ba8Zn8Br48 | 29.952 | 4 | −278647.40879 | 7.0457 8.0234 | 0.001 | 0.0209 |
| Our DFT code | r2scan+rvv10 (spin) | 500 | Eu8Ba8Zn8Br48 | 29.952 | 4 | −278647.40639 | 7.0469 8.0285 | 0.002 | 0.0209 |
| Our DFT code | r2scan+rvv10 (spin) | 500 | Eu8Ba8Zn8Br48 | 29.952 | 4 | −278647.39051 | 7.0451 8.0256 | 0.008 | 0.0193 |
| Our DFT code | r2scan+rvv10 (spin) | 500 | Eu8Ba8Zn8Br48 | 29.952 | 4 | −278647.38793 | 7.0453 8.0313 | 0.009 | 0.0193 |
| Our DFT code | r2scan+rvv10 (spin) | 500 | Eu8Ba8Zn8Br48 | 29.952 | 4 | −278647.40400 | 7.0471 8.0244 | 0.006 | 0.0151 |
| Our DFT code | r2scan+rvv10 (spin) | 500 | Eu8Ba8Zn8Br48 | 29.952 | 4 | −278647.40163 | 7.0480 8.0292 | 0.007 | 0.0150 |
| Our DFT code | r2scan+rvv10 (spin) | 500 | Ba2Eu2Zn2Br12 | 29.952 | 16 | −69661.86801 | 6.9974 8.0168 | 0.009 | 0.0066 |
| Our DFT code | r2scan+rvv10 (spin) | 500 | Ba2Eu2Zn2Br12 | 29.952 | 26 | −69661.86812 | 6.9984 8.0168 |  |  |
| Our DFT code | r2scan+rvv10 (spin) | 500 | Ba2Eu2Zn2Br12 | 29.952 | 10 | −69661.86717 | 6.9973 8.0168 | 0.009 | 0.0066 |
| Our DFT code | r2scan+rvv10 (spin) | 500 | Eu8Ba8Zn8Br48 | 29.952 | 8 | −278647.41214 | 7.0456 8.0234 | 0.000 | 0.0208 |
| Our DFT code | r2scan+rvv10 (spin) | 500 | Eu8Ba8Zn8Br48 | 29.952 | 8 | −278647.40735 | 7.0470 8.0243 | 0.006 | 0.0150 |
| Our DFT code | r2scan+rvv10 (spin) | 500 | Eu8Ba8Zn8Br48 | 29.952 | 8 | −278647.39386 | 7.0451 8.0256 | 0.007 | 0.0193 |
| Our DFT code | r2scan+rvv10 (spin) | 500 | Ba8Eu8Zn8Br48 | 29.952 | 4 | −278647.46685 | 7.0076 8.0167 | 0.004 | 0.0181 |
| Our DFT code | r2scan+rvv10 (spin) | 500 | Ba8Eu8Zn8Br48 | 29.952 | 8 | −278647.47021 | 7.0077 8.0166 | 0.004 | 0.0182 |
